# Phonons of LiGaCl4 in DFT: LiCrGaCuCl6

Calculated with VASP (r²SCAN+rVV10) and phonopy.

## The displacements

| Run | Atom | Displacement (Å) | Energy above the undisplaced cell (meV) | Restoring force over displacement (eV/Å²) | Electronic steps |
| --- | --- | --- | --- | --- | --- |
| 1 | Li 1 | 0.0148 0.0134 0.0000 | 0.69 | 0.905 | 20 |
| 2 | Li 1 | −0.0148 0.0134 −0.0000 | 0.61 | 0.582 | 17 |
| 3 | Li 1 | −0.0011 0.0000 0.0200 | 0.59 | 0.140 | 17 |
| 4 | Cl 9 | 0.0148 0.0134 0.0000 | 1.02 | 4.557 | 18 |
| 5 | Cl 9 | −0.0148 0.0134 −0.0000 | 0.83 | 2.043 | 17 |
| 6 | Cl 9 | −0.0011 0.0000 0.0200 | 2.36 | 10.720 | 18 |
| 7 | Cl 17 | 0.0148 0.0134 0.0000 | 2.26 | 9.065 | 19 |
| 8 | Cl 17 | −0.0148 0.0134 −0.0000 | 1.30 | 4.171 | 17 |
| 9 | Cl 17 | −0.0011 0.0000 0.0200 | 0.93 | 2.351 | 15 |
| 10 | Cl 25 | 0.0148 0.0134 0.0000 | 0.74 | 2.861 | 15 |
| 11 | Cl 25 | −0.0148 0.0134 −0.0000 | 2.01 | 9.153 | 15 |
| 12 | Cl 25 | −0.0011 0.0000 0.0200 | 1.22 | 5.027 | 15 |
| 13 | Cl 33 | 0.0148 0.0134 0.0000 | 1.78 | 6.405 | 20 |
| 14 | Cl 33 | −0.0148 0.0134 −0.0000 | 1.79 | 6.710 | 20 |
| 15 | Cl 33 | −0.0011 0.0000 0.0200 | 1.09 | 5.013 | 14 |
| 16 | Ga 41 | 0.0148 0.0134 0.0000 | 2.93 | 13.418 | 14 |
| 17 | Ga 41 | −0.0148 0.0134 −0.0000 | 3.22 | 14.935 | 16 |
| 18 | Ga 41 | −0.0011 0.0000 0.0200 | 3.89 | 16.278 | 15 |
| 19 | Li 1 | −0.0148 −0.0134 −0.0000 | 0.42 | 2.301 | 17 |
| 20 | Li 1 | 0.0148 −0.0134 0.0000 | 0.82 | 2.215 | 19 |
| 21 | Li 1 | 0.0011 0.0000 −0.0200 | 0.82 | 3.084 | 16 |
| 22 | Cl 9 | −0.0148 −0.0134 −0.0000 | 1.52 | 4.514 | 20 |
| 23 | Cl 9 | 0.0148 −0.0134 0.0000 | 0.73 | 2.089 | 16 |
| 24 | Cl 9 | 0.0011 0.0000 −0.0200 | 2.81 | 11.509 | 15 |
| 25 | Cl 17 | −0.0148 −0.0134 −0.0000 | 2.22 | 9.651 | 18 |
| 26 | Cl 17 | 0.0148 −0.0134 0.0000 | 1.11 | 4.188 | 20 |
| 27 | Cl 17 | 0.0011 0.0000 −0.0200 | 0.71 | 2.279 | 17 |
| 28 | Cl 25 | −0.0148 −0.0134 −0.0000 | 1.12 | 2.784 | 20 |
| 29 | Cl 25 | 0.0148 −0.0134 0.0000 | 2.28 | 8.652 | 17 |
| 30 | Cl 25 | 0.0011 0.0000 −0.0200 | 1.52 | 5.021 | 15 |
| 31 | Cl 33 | −0.0148 −0.0134 −0.0000 | 1.48 | 6.228 | 15 |
| 32 | Cl 33 | 0.0148 −0.0134 0.0000 | 1.66 | 6.808 | 20 |
| 33 | Cl 33 | 0.0011 0.0000 −0.0200 | 1.62 | 4.994 | 17 |
| 34 | Ga 41 | −0.0148 −0.0134 −0.0000 | 3.18 | 14.066 | 18 |
| 35 | Ga 41 | 0.0148 −0.0134 0.0000 | 3.46 | 15.267 | 15 |
| 36 | Ga 41 | 0.0011 0.0000 −0.0200 | 3.49 | 16.639 | 20 |

## The run that the report quotes

```
DAV:  14    -0.382941906271E+03    0.79721E-05   -0.24460E-07   352   0.239E-03    0.858E-03
DAV:  15    -0.382941909347E+03   -0.30762E-05   -0.19953E-07   352   0.158E-03    0.108E-02
DAV:  16    -0.382941898558E+03    0.10789E-04   -0.13333E-07   352   0.185E-03    0.567E-03
DAV:  17    -0.382941900915E+03   -0.23573E-05   -0.85105E-08   352   0.168E-03    0.729E-03
DAV:  18    -0.382941893324E+03    0.75916E-05   -0.72253E-08   352   0.105E-03    0.364E-03
DAV:  19    -0.382941891814E+03    0.15094E-05   -0.51472E-08   352   0.125E-03    0.305E-03
DAV:  20    -0.382941891741E+03    0.73305E-07   -0.40546E-08   352   0.678E-04
   1 F= -.38294189E+03 E0= -.38294189E+03  d E =-.665006E-40
```

```
  FREE ENERGIE OF THE ION-ELECTRON SYSTEM (eV)
  ---------------------------------------------------
  free  energy   TOTEN  =      -382.94189174 eV

  energy  without entropy=     -382.94189174  energy(sigma->0) =     -382.94189174
 POSITION                                       TOTAL-FORCE (eV/Angst)
 -----------------------------------------------------------------------------------
     -3.04838      6.39913     10.99106        -0.008747     -0.014273     -0.014081
      3.91868      6.39913     10.99725        -0.009808     -0.014464     -0.014569
      2.02215      3.23382      8.01151         0.000845     -0.001556     -0.001269
      2.02215      9.56444      8.01151         0.009370     -0.015342      0.011437
      2.36423      6.26210      1.67732         0.009681      0.017231      0.003211
     -4.60284      6.26210      1.67113         0.009137      0.013306      0.010283
     -2.70631      9.42740      4.65687        -0.006737      0.006262     -0.004348
     -2.70631      3.09679      4.65687        -0.015560      0.009973     -0.005214
      1.26723      4.27774      0.68737         0.010223      0.005974      0.014942
      1.26723     10.60836      0.68737         0.010259      0.007490      0.010763
     -1.60931      7.44305      5.64682        -0.010952      0.008617     -0.011880
      5.35776      7.44305      5.65301        -0.010803      0.006905     -0.014407
     -1.95139      8.38349     11.98101        -0.010110     -0.008262     -0.006263
     -1.95139      2.05287     11.98101        -0.010290     -0.008078     -0.006396
      0.92515      5.21818      7.02156         0.029352     -0.086504     -0.157941
     -6.04191      5.21818      7.01537         0.010258     -0.007893      0.006336
     -5.43023      7.22891     11.82570        -0.000230     -0.006300     -0.004464
      1.53684      7.22891     11.83189        -0.000454     -0.006359     -0.003329
     -2.56308     10.39422      7.17067         0.002655     -0.008369      0.004637
     -2.56308      4.06360      7.17067        -0.001285     -0.007584      0.003660
      4.74607      5.43232      0.84267        -0.000052      0.006442      0.007573
     -2.22100      5.43232      0.83649         0.000697      0.006524      0.007175
      1.87892      2.26701      5.49770        -0.007226      0.033872     -0.027825
      1.87892      8.59763      5.49770        -0.001012      0.007451     -0.008035
      2.46490      4.28036     10.30337        -0.002287      0.015040      0.013997
     -4.50217      4.28036     10.29718        -0.001860      0.014363      0.009999
     -3.49113      7.44567      8.69920         0.001095      0.012790     -0.008265
      3.47594      7.44567      8.70539         0.002434      0.014124     -0.009389
     -3.14905      8.38087      2.36501         0.001098     -0.013214     -0.008168
      3.81801      8.38087      2.37120         0.000825     -0.013438     -0.006713
      2.80697      5.21556      3.96918         0.065485      0.027184     -0.045651
     -4.16009      5.21556      3.96299         0.001056     -0.013427      0.006249
     -1.02794     11.49871     10.20641         0.000206     -0.007901      0.014796
     -1.02794      5.16809     10.20641         0.000282     -0.007768      0.016900
      0.00170      2.00278      8.79615        -0.002328     -0.010944     -0.013056
      0.00170      8.33340      8.79615        -0.000151     -0.006673     -0.013291
      0.34378      1.16252      2.46197         0.000518      0.008687     -0.012096
      0.34378      7.49314      2.46197         0.002861      0.006710     -0.011335
     -0.68586     10.65844      3.87222        -0.002652      0.008305      0.010640
     -0.68586      4.32783      3.87222        -0.089360      0.013732     -0.061068
      1.12055      4.29607      5.04237         0.015956      0.007307      0.320559
      1.11947     10.62669      5.06234        -0.000530      0.003681     -0.006977
     -1.46155      7.46138      1.27185         0.000014      0.006395      0.007275
      5.50552      7.46138      1.27803         0.002465      0.004787      0.007420
     -1.80363      8.36515      7.60603         0.004157     -0.004306      0.013957
     -1.80363      2.03454      7.60603         0.004749     -0.000804      0.019361
      0.77739      5.19985     11.39653        -0.001046     -0.004266     -0.026685
     -6.18968      5.19985     11.39034        -0.002197     -0.005427     -0.018454
 -----------------------------------------------------------------------------------
    total drift:                                0.001409      0.000830      0.010427
```

## Frequencies at the wave vectors that the supercell holds, in THz

(0.500, 0.500, 0.000): 1.43 1.43 1.55 1.55 1.61 1.61 1.93 1.93 1.96 1.96 2.02 2.02 2.22 2.22 2.39 2.39 2.55 2.55 2.70 2.70 2.89 2.89 3.27 3.27 3.56 3.56 3.69 3.69 3.81 3.81 4.19 4.19 4.44 4.44 4.50 4.50 4.61 4.61 4.76 4.76 5.10 5.10 5.31 5.31 6.42 6.42 6.47 6.47 7.54 7.54 7.74 7.74 8.14 8.14 8.61 8.61 10.17 10.17 10.20 10.20 10.67 10.67 10.88 10.88 11.23 11.23 11.72 11.72 12.02 12.02 12.04 12.04

Further known sources of error: the PAW files or their frozen cores.
